# A search for the full decomposition for S2: GdMnSbO5

Its self-consistent runs, the preliminary ones and those for corrections included. Energies and band edges depend on the cutoff and k-points, and different programs and functionals share no zero
| Program | Functional | Cutoff (eV) | Cell | Å³/atom | k-points | Energy (eV) | Pressure (GPa) | Largest force (eV/Å) |
| --- | --- | --- | --- | --- | --- | --- | --- | --- |
| VASP | r2scan+rvv10 (spin) | 500 | Mn6O8 | 11.164 | 8 | −171.78652 |  | 0.0314 |
| VASP | r2scan+rvv10 (spin) | 600 | Mn6O8 | 11.203 | 8 | −171.84262 | −0.046 | 0.0088 |
| VASP | r2scan+rvv10 (spin) | 600 | Mn6O8 | 11.203 | 21 | −171.84262 | −0.049 | 0.0092 |
| VASP | r2scan+rvv10 (spin) | 500 | Mn6O8 | 11.203 | 12 | −172.09122 |  | 0.2442 |
| VASP | r2scan+rvv10 (spin) | 500 | Mn6O8 | 11.203 | 12 | −171.78896 |  | 0.0216 |
| VASP | r2scan+rvv10 (spin) | 500 | Mn6O8 | 11.203 | 12 | −172.17910 |  | 0.1269 |
| VASP | r2scan+rvv10 (spin) | 500 | Mn6O8 | 11.203 | 18 | −172.27445 |  | 0.2002 |
| VASP | r2scan+rvv10 (spin) | 600 | Mn6O8 | 11.007 | 8 | −172.36959 | 0.028 | 0.0120 |
| VASP | r2scan+rvv10 (spin) | 500 | Gd6Sb2O14 | 13.703 | 7 | −443.83616 |  | 0.0574 |
| VASP | r2scan+rvv10 (spin) | 600 | Gd6Sb2O14 | 13.602 | 7 | −443.89027 | 0.010 | 0.0071 |
| VASP | r2scan+rvv10 (spin) | 500 | Gd6Sb2O14 | 13.602 | 7 | −443.86257 |  | 0.0089 |
| VASP | r2scan+rvv10 (spin) | 500 | Gd6Sb2O14 | 13.602 | 7 | −443.84644 |  | 0.0064 |
| VASP | r2scan+rvv10 (spin) | 500 | Gd6Sb2O14 | 13.602 | 7 | −443.86605 |  | 0.0103 |
| VASP | r2scan+rvv10 (spin) | 600 | Gd6Sb2O14 | 13.602 | 18 | −443.91051 | −0.007 | 0.0075 |
| VASP | r2scan+rvv10 (spin) | 500 | Gd6Sb10O24 | 16.055 | 3 | −729.74136 |  | 0.0823 |
| VASP | r2scan+rvv10 (spin) | 600 | Gd6Sb10O24 | 15.857 | 3 | −729.84456 | 0.069 | 0.0222 |
| VASP | r2scan+rvv10 (spin) | 500 | Gd6Sb10O24 | 15.857 | 4 | −729.77800 |  | 0.0308 |
| VASP | r2scan+rvv10 (spin) | 500 | Gd6Sb10O24 | 15.857 | 3 | −729.77526 |  | 0.0305 |
| VASP | r2scan+rvv10 (spin) | 500 | Gd6Sb10O24 | 15.857 | 4 | −729.78020 |  | 0.0311 |
| VASP | r2scan+rvv10 (spin) | 600 | Gd6Sb10O24 | 15.857 | 9 | −729.85785 | 0.023 | 0.0263 |
| VASP | r2scan+rvv10 (spin) | 500 | Gd3Mn2Sb3O14 | 12.583 | 6 | −365.52000 |  | 0.0817 |
| VASP | r2scan+rvv10 (spin) | 600 | Gd3Mn2Sb3O14 | 12.529 | 6 | −365.56500 | −0.035 | 0.0080 |
| VASP | r2scan+rvv10 (spin) | 600 | Gd3Mn2Sb3O14 | 12.529 | 18 | −365.56641 | −0.039 | 0.0075 |
| VASP | r2scan+rvv10 (spin) | 500 | Gd3Mn2Sb3O14 | 12.529 | 10 | −365.52841 |  | 0.0132 |
| VASP | r2scan+rvv10 (spin) | 500 | Gd3Mn2Sb3O14 | 12.529 | 10 | −365.52852 |  | 0.0097 |
| VASP | r2scan+rvv10 (spin) | 500 | Gd3Mn2Sb3O14 | 12.529 | 10 | −365.54471 |  | 0.0229 |
| VASP | r2scan+rvv10 (spin) | 500 | Gd3Mn2Sb3O14 | 12.529 | 10 | −365.55583 |  | 0.0153 |
| VASP | r2scan+rvv10 (spin) | 600 | Gd3Mn2Sb3O14 | 12.529 | 14 | −365.59363 | −0.111 | 0.0116 |
| VASP | r2scan+rvv10 (spin) | 500 | Mn16O24 | 10.415 | 4 | −453.12808 |  | 4.1524 |
| VASP | r2scan+rvv10 (spin) | 600 | Mn16O24 | 10.373 | 4 | −480.54117 | −0.029 | 0.0261 |
| VASP | r2scan+rvv10 (spin) | 500 | Mn16O24 | 10.373 | 7 | −478.94469 |  | 0.3851 |
| VASP | r2scan+rvv10 (spin) | 500 | Mn16O24 | 10.373 | 7 | −480.37016 |  | 0.0351 |
| VASP | r2scan+rvv10 (spin) | 500 | Mn16O24 | 10.373 | 14 | −479.34915 |  | 0.3776 |
| VASP | r2scan+rvv10 (spin) | 600 | Mn16O24 | 10.336 | 10 | −479.89196 | −0.025 | 0.0392 |
| VASP | r2scan+rvv10 (spin) | 600 | Mn16O24 | 10.373 | 11 | −480.52871 | −0.056 | 0.0249 |
| VASP | r2scan+rvv10 (spin) | 600 | Mn16O24 | 10.336 | 21 | −479.89190 | −0.041 | 0.0400 |
| VASP | r2scan+rvv10 (spin) | 500 | Gd1Sb1 | 30.834 | 8 | −68.24211 |  | 0.0000 |
| VASP | r2scan+rvv10 (spin) | 600 | Gd1Sb1 | 30.403 | 20 | −68.29667 | −0.016 | 0.0000 |
| VASP | r2scan+rvv10 (spin) | 500 | Gd2Sb2 | 30.403 | 64 | −136.57927 |  | 0.0000 |
| VASP | r2scan+rvv10 (spin) | 500 | Gd1Sb1 | 30.403 | 44 | −68.29029 |  | 0.0000 |
| VASP | r2scan+rvv10 (spin) | 500 | Gd1Sb1 | 30.403 | 35 | −68.28633 |  | 0.0000 |
| VASP | r2scan+rvv10 (spin) | 500 | Gd2Sb2 | 30.403 | 49 | −136.59711 |  | 0.0000 |
| VASP | r2scan+rvv10 (spin) | 500 | Gd4Sb4 | 30.403 | 32 | −273.16278 |  | 0.0000 |
| VASP | r2scan+rvv10 (spin) | 600 | Gd2Sb2 | 30.403 | 98 | −136.61391 | −0.034 | 0.0000 |
| VASP | r2scan+rvv10 (spin) | 500 | Sb4O8 | 12.907 | 13 | −166.10136 |  | 0.0462 |
| VASP | r2scan+rvv10 | 600 | Sb4O8 | 12.714 | 12 | −166.12667 | −0.067 | 0.0103 |
| VASP | r2scan+rvv10 | 600 | Sb4O8 | 12.714 | 42 | −166.12368 | −0.084 | 0.0111 |
